# A shear to the peak of the stress for S1: Ca2Sn5I2O6

Its self-consistent runs, the preliminary ones and those for corrections included. Energies and band edges depend on the cutoff and k-points, and different programs and functionals share no zero. A gap that is reported also takes in k-points off these meshes
| Program | Functional | Cutoff (eV) | Cell | Å³/atom | k-points | Energy (eV) | Band edges on its mesh (eV) | Pressure (GPa) | Largest force (eV/Å) |
| --- | --- | --- | --- | --- | --- | --- | --- | --- | --- |
| Our DFT code | r2scan+rvv10 | 500 | Ca4Sn10O12I4 | 23.397 | 10 | −104594.60013 | 6.1295 8.0680 | 0.000 | 0.0010 |
| Our DFT code | r2scan+rvv10 | 500 | Ca4Sn10O12I4 | 23.397 | 31 | −104594.60090 | 6.1194 8.0681 | −0.001 | 0.0025 |
| Our DFT code | r2scan+rvv10 | 500 | Ca4Sn10O12I4 | 23.397 | 19 | −104594.59708 | 6.1082 8.0582 | 0.004 | 0.0015 |
| Our DFT code | r2scan+rvv10 | 500 | Ca4Sn10O12I4 | 23.631 | 19 | −104594.58234 | 5.9773 7.9692 | −0.305 | 0.0012 |
| Our DFT code | r2scan+rvv10 | 500 | Ca4Sn10O12I4 | 23.631 | 19 | −104594.58693 | 6.0059 7.9841 | −0.220 | 0.0023 |
| Our DFT code | r2scan+rvv10 | 500 | Ca4Sn10O12I4 | 23.631 | 19 | −104594.59225 | 6.0013 7.9620 | −0.075 | 0.0017 |
| Our DFT code | r2scan+rvv10 | 500 | Ca4Sn10O12I4 | 23.397 | 19 | −104594.59234 | 6.0946 8.0474 | −0.010 | 0.0007 |
| Our DFT code | r2scan+rvv10 | 500 | Ca4Sn10O12I4 | 23.397 | 19 | −104594.59615 | 6.0994 8.0505 | 0.004 | 0.0013 |
| Our DFT code | r2scan+rvv10 | 500 | Ca4Sn10O12I4 | 23.384 | 19 | −104594.59714 | 6.1126 8.0633 | 0.002 | 0.0014 |
| Our DFT code | r2scan+rvv10 | 500 | Ca4Sn10O12I4 | 23.344 | 19 | −104594.54096 | 6.1299 8.0533 | 0.064 | 0.0018 |
| Our DFT code | r2scan+rvv10 | 500 | Ca4Sn10O12I4 | 23.494 | 19 | −104594.54294 | 6.0598 7.9948 | 0.006 | 0.0016 |
| Our DFT code | r2scan+rvv10 | 500 | Ca4Sn10O12I4 | 23.512 | 19 | −104594.54295 | 6.0520 7.9872 | −0.001 | 0.0010 |
| Our DFT code | r2scan+rvv10 | 500 | Ca4Sn10O12I4 | 23.683 | 19 | −104594.39360 | 5.9944 7.9576 | 0.088 | 0.0020 |
| Our DFT code | r2scan+rvv10 | 500 | Ca4Sn10O12I4 | 24.007 | 19 | −104594.40994 | 5.8288 7.8421 | −0.016 | 0.0016 |
| Our DFT code | r2scan+rvv10 | 500 | Ca4Sn10O12I4 | 24.118 | 19 | −104594.41848 | 5.7727 7.8155 | −0.035 | 0.0020 |
| Our DFT code | r2scan+rvv10 | 500 | Ca4Sn10O12I4 | 24.199 | 19 | −104594.42743 | 5.7324 7.7954 | −0.049 | 0.0015 |
| Our DFT code | r2scan+rvv10 | 500 | Ca4Sn10O12I4 | 24.277 | 19 | −104594.43571 | 5.6991 7.7740 | −0.055 | 0.0014 |
| Our DFT code | r2scan+rvv10 | 500 | Ca4Sn10O12I4 | 24.353 | 19 | −104594.44147 | 5.6764 7.7475 | −0.063 | 0.0018 |
| Our DFT code | r2scan+rvv10 | 500 | Ca4Sn10O12I4 | 24.393 | 19 | −104594.44436 | 5.6704 7.7319 | −0.067 | 0.0012 |
| Our DFT code | r2scan+rvv10 | 500 | Ca4Sn10O12I4 | 24.353 | 19 | −104594.44765 | 5.6890 7.7486 | −0.064 | 0.0007 |
| Our DFT code | r2scan+rvv10 | 500 | Ca4Sn10O12I4 | 24.058 | 19 | −104594.45745 | 5.8272 7.8729 | 0.018 | 0.0018 |
| Our DFT code | r2scan+rvv10 | 500 | Ca4Sn10O12I4 | 24.112 | 19 | −104594.45764 | 5.8030 7.8496 | −0.002 | 0.0015 |
| Our DFT code | r2scan+rvv10 | 500 | Ca4Sn10O12I4 | 23.448 | 19 | −104594.57779 | 6.0743 8.0213 | −0.013 | 0.0015 |
| Our DFT code | r2scan+rvv10 | 500 | Ca4Sn10O12I4 | 23.419 | 19 | −104594.57786 | 6.0890 8.0341 | 0.000 | 0.0009 |
| Our DFT code | r2scan+rvv10 | 500 | Ca4Sn10O12I4 | 23.597 | 19 | −104594.47662 | 6.0300 7.9619 | 0.045 | 0.0022 |
| Our DFT code | r2scan+rvv10 | 500 | Ca4Sn10O12I4 | 23.739 | 19 | −104594.47875 | 5.9616 7.9075 | −0.001 | 0.0018 |
| Our DFT code | r2scan+rvv10 | 500 | Ca4Sn10O12I4 | 23.756 | 19 | −104594.47900 | 5.9548 7.9036 | −0.002 | 0.0009 |
| Our DFT code | r2scan+rvv10 | 500 | Ca4Sn10O12I4 | 23.761 | 19 | −104594.47911 | 5.9532 7.9027 | −0.004 | 0.0018 |
| Our DFT code | r2scan+rvv10 | 500 | Ca4Sn10O12I4 | 23.636 | 19 | −104594.51249 | 6.0065 7.9393 | −0.002 | 0.0009 |
| Our DFT code | r2scan+rvv10 | 500 | Ca4Sn10O12I4 | 23.618 | 19 | −104594.51262 | 6.0144 7.9472 | 0.002 | 0.0014 |
| Our DFT code | r2scan+rvv10 | 500 | Ca4Sn10O12I4 | 23.885 | 19 | −104594.44569 | 5.8924 7.8756 | −0.015 | 0.0013 |
| Our DFT code | r2scan+rvv10 | 500 | Ca4Sn10O12I4 | 23.908 | 19 | −104594.44932 | 5.8793 7.8806 | 0.001 | 0.0011 |
| Our DFT code | r2scan+rvv10 | 500 | Ca4Sn10O12I4 | 23.943 | 19 | −104594.45494 | 5.8597 7.8826 | 0.012 | 0.0016 |
| Our DFT code | r2scan+rvv10 | 500 | Ca4Sn10O12I4 | 23.978 | 19 | −104594.46218 | 5.8427 7.8820 | 0.023 | 0.0013 |
| Our DFT code | r2scan+rvv10 | 500 | Ca4Sn10O12I4 | 24.014 | 19 | −104594.46878 | 5.8331 7.8761 | 0.036 | 0.0007 |
| Our DFT code | r2scan+rvv10 | 500 | Ca4Sn10O12I4 | 24.058 | 19 | −104594.47393 | 5.8253 7.8617 | 0.028 | 0.0005 |
| Our DFT code | r2scan+rvv10 | 500 | Ca4Sn10O12I4 | 24.075 | 19 | −104594.47594 | 5.8199 7.8547 | −0.004 | 0.0009 |
| Our DFT code | r2scan+rvv10 | 500 | Ca4Sn10O12I4 | 24.058 | 19 | −104594.47611 | 5.8265 7.8617 | −0.001 | 0.0014 |
| Our DFT code | r2scan+rvv10 | 500 | Ca4Sn10O12I4 | 24.056 | 19 | −104594.47610 | 5.8273 7.8624 | 0.000 | 0.0014 |
